# Carrier masses: Li2Cr2AsBr5, polymorph S7

The nominal charges in Li2Cr2AsBr5 are Li +1, Cr +3, As -3 and Br -1.

Band edges (VASP, r²SCAN+U without spin–orbit coupling; interpolated by BoltzTraP2)
| State | Share that it stands for at 300 K | k-points | Valence top (eV) | Conduction bottom (eV) | Gap (eV) | Fit's miss at held-out points (meV) |
| --- | --- | --- | --- | --- | --- | --- |
| S7 | 1.00 | 350 | 1.883 | 2.696 | 0.813 | 0.9 |

Spins
U − J is 2.1 eV on Cr d, as fixed by matching HSE06's moment in this compound. The moments were started parallel, as in the lowest of the calculated orders that fit this cell, and the cell ended with 16.0 μB. That state is kept at every temperature. That parts the two spins' edges by 631 meV for holes and 0 meV for electrons. Once heat disorders the moments both spins would count alike, which can double a band's effective density of states and add up to (k/e) ln 2 to the size of its Seebeck coefficient.

Effective masses at 300 K and a net doping of 10¹⁷ per cm³, in mₑ (BoltzTraP2; the conductivity mass is the harmonic mean of three perpendicular axes; k and [u v w], a lattice direction within 8°, refer to the cell that was run, which may be oblique and unlike the conventional one, and directions in round brackets are Cartesian in its frame; ± is the largest change with a tenth of the k-points left out)
| State | Carriers | Edge at k | Valleys there, with spin | Band's width (eV) | Conductivity mass | Lightest | Heaviest | Density-of-states mass |
| --- | --- | --- | --- | --- | --- | --- | --- | --- |
| S7 | holes | (0.156, 0.292, 0.042) | 2 (this point's 4 copies count as 2, since barriers of under 15 meV part them) | 0.31 | 2.45 ± 0.03 | 1.1 along [0 0 −1] | 16 along [0 −1 0] | 3.9 |
| S7 | electrons | (0.188, 0.062, −0.083) | 2 (this point's 4 copies count as 2, since barriers of under 15 meV part them) | 0.80 | 1.49 ± 0.01 | 0.51 along [−1 0 0] | over 30 along [0 0 −1] | 4.6 |

The undoped crystal, with the gap for atoms at rest as these bands have it
| State | T (K) | Gap (eV) | N_c (per cm³) | N_v (per cm³) | Carriers of each kind (per cm³) |
| --- | --- | --- | --- | --- | --- |
| S7 | 300 | 0.81 | 2.5×10²⁰ | 2.0×10²⁰ | 3.3×10¹³ |
| S7 | 600 | 0.81 | 4.6×10²⁰ | 4.5×10²⁰ | 1.8×10¹⁷ |
| S7 | 900 | 0.81 | 6.5×10²⁰ | 7.1×10²⁰ | 3.6×10¹⁸ |

No mobility from the Boltzmann equation
For holes and electrons: Moments that heat has disordered would scatter the carriers and change their bands, which this calculation leaves out.

The open shells' filling is the one in which this run settled, from one start. If another filling lies lower, the gap could differ, and the masses by far more than their error bars.

Wall time and hardware
VASP, r²SCAN+U, the density and the bands at 350 k-points, with their fit; 20 atoms; 5008 s on 16 CPUs (AMD EPYC)
BoltzTraP2, four fits of the bands with their transport sums; 20 atoms; 15 s on 4 CPUs (Intel Xeon @ 2.80GHz)
BoltzTraP2, one fit with the sums for the Hall factor; 20 atoms; 6 s on 16 CPUs (AMD EPYC)
